# Excerpts of the DFT runs: Ba12Mg7Be2As6Cl24

Calculated with VASP (r²SCAN+rVV10).

The nominal charges in Ba12Mg7Be2As6Cl24 are Ba +2, Mg +2, Be +2, As -3 and Cl -1.

VASP, the last line of OSZICAR for every state that had DFT:
polymorph F1, state F1-1, 51 atoms: 1 F= -.70305349E+03 E0= -.70305349E+03  d E =-.659629E-22
    E0 / atoms = -703.05349 / 51 = -13.78536 eV
polymorph F2, state F2-1, 51 atoms: 1 F= -.70265840E+03 E0= -.70265840E+03  d E =-.367759E-31
    E0 / atoms = -702.65840 / 51 = -13.77762 eV
polymorph S34, state S34, 51 atoms: 1 F= -.70260582E+03 E0= -.70260582E+03  d E =-.577574E-35
    E0 / atoms = -702.60582 / 51 = -13.77658 eV
polymorph F3, state F3-1, 51 atoms: 1 F= -.70259826E+03 E0= -.70259826E+03  d E =-.201967E-15
    E0 / atoms = -702.59826 / 51 = -13.77644 eV
polymorph S10, state S10, 51 atoms: 1 F= -.70249866E+03 E0= -.70249866E+03  d E =-.131467E-17
    E0 / atoms = -702.49866 / 51 = -13.77448 eV
polymorph S11, state S11, 51 atoms: 1 F= -.70249210E+03 E0= -.70249210E+03  d E =-.144856E-27
    E0 / atoms = -702.49210 / 51 = -13.77435 eV
polymorph S6, state S6, 51 atoms: 1 F= -.70249093E+03 E0= -.70249093E+03  d E =-.191890E-22
    E0 / atoms = -702.49093 / 51 = -13.77433 eV
polymorph S7, state S7, 51 atoms: 1 F= -.70248186E+03 E0= -.70248186E+03  d E =-.640035E-13
    E0 / atoms = -702.48186 / 51 = -13.77415 eV
polymorph S7, state S8, 51 atoms: 1 F= -.70248055E+03 E0= -.70248055E+03  d E =-.251062E-11
    E0 / atoms = -702.48055 / 51 = -13.77413 eV
polymorph S12, state S12, 51 atoms: 1 F= -.70235908E+03 E0= -.70235908E+03  d E =-.211675E-15
    E0 / atoms = -702.35908 / 51 = -13.77175 eV
polymorph F1, state F1-SQS, 51 atoms: 1 F= -.70110360E+03 E0= -.70110360E+03  d E =-.572676E-23
    E0 / atoms = -701.10360 / 51 = -13.74713 eV
The same for the competing phases that are in no reaction up to 1200 K:
As2BaMg2, 5 atoms: 1 F= -.69786656E+02 E0= -.69786656E+02  d E =-.469181E-27
    E0 / atoms = -69.78666 / 5 = -13.95733 eV
BeCl2 (a lone molecule), 3 atoms: 1 F= -.19438409E+02 E0= -.19438409E+02  d E =-.386656E-13
    E0 / atoms = -19.43841 / 3 = -6.47947 eV

VASP's OSZICAR for state F1-1:
       N       E                     dE             d eps       ncg     rms          rms(c)
DAV:   1    -0.703056496358E+03   -0.70306E+03   -0.12704E+01  4688   0.103E+01    0.401E+00
DAV:   2    -0.703076775874E+03   -0.20280E-01   -0.85922E-01  6456   0.374E+00    0.307E+00
DAV:   3    -0.703051887377E+03    0.24888E-01   -0.16781E-01  6144   0.113E+00    0.475E-01
DAV:   4    -0.703053568634E+03   -0.16813E-02   -0.40011E-02  5688   0.620E-01    0.321E-01
DAV:   5    -0.703053623097E+03   -0.54463E-04   -0.41321E-03  6800   0.247E-01    0.235E-01
DAV:   6    -0.703053482616E+03    0.14048E-03   -0.81827E-04  5632   0.859E-02    0.955E-02
DAV:   7    -0.703053498161E+03   -0.15545E-04   -0.33577E-04  5624   0.522E-02    0.437E-02
DAV:   8    -0.703053486782E+03    0.11379E-04   -0.74863E-05  4640   0.326E-02
   1 F= -.70305349E+03 E0= -.70305349E+03  d E =-.659629E-22

VASP's OUTCAR for state F1-1, positions and forces, with the atoms in the order Be Be Mg Mg Mg Mg Mg Mg Mg Cl Cl Cl Cl Cl Cl Cl Cl Cl Cl Cl Cl Cl Cl Cl Cl Cl Cl Cl Cl Cl Cl Cl Cl As As As As As As Ba Ba Ba Ba Ba Ba Ba Ba Ba Ba Ba Ba:
 POSITION                                       TOTAL-FORCE (eV/Angst)
 -----------------------------------------------------------------------------------
      2.55110      1.28915      8.99834         0.008296     -0.011510      0.003940
      3.65438      3.20627      8.65205        -0.000312      0.003287     -0.004227
      2.44229      8.95394     10.04366         0.000578      0.001779      0.001027
      7.15525      9.19441      8.02028         0.001530     -0.000747      0.001561
      3.57003     10.66922      7.72164         0.000205      0.006347      0.003220
      5.88471     11.63724      9.53953         0.002506      0.000911     -0.000384
      7.48186      4.88487      8.17764        -0.006295      0.004595     -0.005007
      4.18138      7.27519      7.70470        -0.001291     -0.001615      0.000480
      2.80845      5.54990      9.92035         0.000960     -0.005534      0.000921
      6.54267     10.03993      5.77170         0.000606     -0.000012     -0.002188
      7.20146      6.32893     12.28730        -0.000348      0.001445      0.001085
      2.71207      8.64588      2.07705        -0.000079      0.000263     -0.000576
      7.23516      4.20432     16.90138         0.000018      0.001238      0.000701
      7.26761      7.72071     15.71981        -0.000125      0.000447     -0.000058
      2.69901      1.69588      4.12812         0.000267     -0.001516     -0.001932
      3.69973      6.16343     12.05569         0.002207      0.001658     -0.000026
      2.74700     10.12443      5.54635        -0.001368     -0.001441     -0.002602
      6.33777      5.16893      2.97252        -0.000348      0.002121     -0.000651
      5.38767      0.54252     11.78971         0.000113     -0.001718      0.002633
      3.72922      4.20768     16.91672         0.000090      0.000808     -0.000350
      3.84035     11.17579     14.72690         0.000031     -0.002603      0.001371
      7.32274     11.10003     14.58956         0.000723     -0.002480      0.001675
      2.70152      5.19547      3.06224         0.000189      0.002206     -0.001212
      2.24423      9.22326     12.37661         0.000566     -0.000591      0.002246
      6.12590      1.65892      3.98670        -0.000159     -0.000966     -0.000961
      0.74299      4.21360      5.91223        -0.001109      0.003348     -0.005532
      2.68698      0.38457      0.85147         0.000193     -0.002207      0.000741
      6.29649      0.36297      0.80948         0.000077     -0.002564      0.000255
      3.78425      7.68725     15.62243         0.000005      0.000840      0.000330
      7.46554      2.84376     13.75405         0.000298      0.000061      0.001131
      6.36972      8.65316      2.09163         0.000060      0.000430     -0.000519
      3.72416      2.98392     13.61637         0.000232      0.000674     -0.000094
      4.77937      7.14532      5.38940         0.000141      0.001747     -0.002657
      1.35359     11.25122      9.20730        -0.004666     -0.005789     -0.003002
      1.59739      7.19318      8.22025        -0.000798     -0.003201     -0.004519
      4.93174      4.93618      8.49896        -0.002301     -0.002169      0.006934
      4.42885      1.34292      7.75904         0.001369     -0.002056     -0.004569
      4.96240      9.17451      9.35800         0.002985      0.009099      0.001139
      1.68242      3.15858      9.78378        -0.005209      0.008091      0.007187
      5.48161      1.74129     15.86201        -0.000457     -0.000542     -0.000502
      4.55742     10.94952      3.11144        -0.000178      0.000553     -0.000621
      5.49440      8.84196     13.19324        -0.000409     -0.000058      0.000450
      0.72263      1.06671      6.33402         0.000276      0.001092      0.002367
      4.52169      6.37920      0.77847         0.000028     -0.000788      0.000362
      0.93725      2.84638      1.83590         0.000011      0.000186     -0.000007
      4.53349      4.00039      5.25856         0.001367     -0.000638      0.001177
      1.97922      0.61906     12.48103         0.000001     -0.000429     -0.001051
      1.97239      9.97157     16.90470        -0.000311      0.000319     -0.000253
      1.91337      5.41070     14.59987        -0.000714     -0.001518      0.001010
      0.93604      7.38109      4.44721         0.000231     -0.000740     -0.000299
      5.75027      3.79121     11.47161         0.000318     -0.000110     -0.000145
 -----------------------------------------------------------------------------------
    total drift:                                0.001084      0.001457     -0.000397
